# Inelastic neutron scattering: Li20Zr2Ti, polymorph F3

Li20Zr2Ti is treated as an alloy, with no charges.

Inelastic neutron scattering of polymorph F3: peaks of a powder's coherent one-phonon spectrum at 20 K, from the learned potential's phonons, averaged over Q from 2 to 10 1/Å
Polymorph F3's values are those of ordering F3-1 (P1, 46 atoms) alone. It stands for 97% of the weight at 300 K, which is its own and that of any other orderings that weren't calculated and are assigned to it. It is periodic, so disorder among the sites isn't included.
A peak is a bin, 0.56 meV wide, that stands over three combined standard errors above the dip between it and any higher one. The search starts after the first bin that lies wholly above 0.1 THz, and at most the ten highest are listed.
| Energy (meV) | THz | S (fm² per meV and atom) | Standard error of S over ten batches of directions |
| --- | --- | --- | --- |
| 11.9 | 2.89 | 0.0480 | ±0.0016 |
| 19.2 | 4.63 | 0.0484 | ±0.0013 |
| 28.0 | 6.78 | 0.0315 | ±0.0006 |
| 37.5 | 9.06 | 0.0271 | ±0.0008 |

Limits and warnings
The bars cover the sampling alone. Incoherent scattering, absorption, scattering by several phonons and the modes' widths are left out, as is which Q and E an instrument can reach.
For these phonons DFT's structure of F3 was relaxed afresh in the learned potential, which changed it by −1.8% in volume and up to 0.78 Å in an atom's place. The phonons are those of the result, which can differ from the search's structure too.
In F3 40% of the rms force at 600 K isn't harmonic, so its values at that temperature and above are rough.

Wall time and hardware
The phonons, the pair distributions and the neutron spectra together, in the learned potential, for F3 (46 atoms in the cell): 92 s on one H100 and 20 CPU cores, both shared with up to five other calculations.
